# Phonons of MnSO4 in DFT: Mn3Sn2SO9

Calculated with VASP (r²SCAN+rVV10) and phonopy.

## The displacements

| Run | Atom | Displacement (Å) | Energy above the undisplaced cell (meV) | Restoring force over displacement (eV/Å²) | Electronic steps |
| --- | --- | --- | --- | --- | --- |
| 1 | O 1 | 0.0090 −0.0136 0.0115 | 1.53 | 8.554 | 25 |
| 2 | O 1 | 0.0200 0.0000 0.0000 | 6.20 | 32.753 | 25 |
| 3 | O 33 | 0.0090 −0.0136 0.0115 | 1.93 | 9.472 | 25 |
| 4 | O 33 | 0.0090 −0.0136 −0.0115 | 8.85 | 45.673 | 23 |
| 5 | S 65 | 0.0090 −0.0136 0.0115 | 15.61 | 77.858 | 24 |
| 6 | Mn 81 | 0.0090 −0.0136 0.0115 | 1.85 | 9.802 | 25 |
| 7 | Mn 81 | 0.0090 −0.0136 −0.0115 | 1.43 | 7.548 | 25 |
| 8 | O 1 | −0.0090 0.0136 −0.0115 | 1.75 | 8.602 | 23 |
| 9 | O 1 | −0.0200 −0.0000 0.0000 | 7.26 | 30.024 | 21 |
| 10 | O 33 | −0.0090 0.0136 −0.0115 | 1.71 | 9.380 | 21 |
| 11 | O 33 | −0.0090 0.0136 0.0115 | 8.47 | 41.603 | 25 |
| 12 | S 65 | −0.0090 0.0136 −0.0115 | 14.93 | 75.665 | 23 |
| 13 | Mn 81 | −0.0090 0.0136 −0.0115 | 1.85 | 9.796 | 25 |
| 14 | Mn 81 | −0.0090 0.0136 0.0115 | 1.43 | 7.539 | 25 |

## The run that the report quotes

```
DAV:  18    -0.920312101975E+03   -0.53574E-04   -0.17052E-04  3352   0.502E-02    0.216E-02
DAV:  19    -0.920312142443E+03   -0.40468E-04   -0.11168E-05  2152   0.256E-02    0.120E-02
DAV:  20    -0.920312179759E+03   -0.37315E-04   -0.39360E-05  3088   0.264E-02    0.841E-03
DAV:  21    -0.920312175350E+03    0.44093E-05   -0.20742E-06  1712   0.157E-02    0.452E-03
DAV:  22    -0.920312192319E+03   -0.16969E-04   -0.30892E-06  1752   0.148E-02    0.196E-03
DAV:  23    -0.920312196247E+03   -0.39278E-05   -0.13629E-06  1664   0.107E-02    0.104E-03
DAV:  24    -0.920312198531E+03   -0.22844E-05   -0.80479E-07  1568   0.779E-03
   1 F= -.92031220E+03 E0= -.92031220E+03  d E =-.208380E-16  mag=    80.0000
```

```
  FREE ENERGIE OF THE ION-ELECTRON SYSTEM (eV)
  ---------------------------------------------------
  free  energy   TOTEN  =      -920.31219853 eV

  energy  without entropy=     -920.31219853  energy(sigma->0) =     -920.31219853
 POSITION                                       TOTAL-FORCE (eV/Angst)
 -----------------------------------------------------------------------------------
      9.33200     -7.70784     -1.68444         0.029878      0.020914     -0.011617
     11.96888    -11.69593     -1.68444         0.044098      0.023202     -0.011987
      9.33200     -7.70784      5.05331         0.040573      0.019104      0.000440
      6.69511     -3.71974     -1.68444         0.046072      0.013479      0.006204
     11.96888     -3.71974     -1.68444         0.034251      0.016205      0.000924
     14.60576     -7.70784     -1.68444         0.045461      0.021285     -0.000594
     17.24264    -11.69593     -1.68444         0.039841      0.021819     -0.002624
     14.60576     -7.70784      5.05331         0.035396      0.014300     -0.002021
      6.48930     -8.24455     -5.05331        -0.023817     -0.007688      0.010508
      3.85241     -4.25645      1.68444        -0.038621     -0.017399     -0.001061
      6.48930     -8.24455      1.68444        -0.038227     -0.018091     -0.001745
      9.12618    -12.23264      1.68444        -0.064332     -0.027917      0.001358
     14.39994    -12.23264      1.68444         0.007368     -0.134798      0.101334
     11.76306     -8.24455     -5.05331        -0.046529     -0.018275      0.000208
      9.12618     -4.25645      1.68444        -0.038123     -0.018350     -0.002316
     11.76306     -8.24455      1.68444        -0.034774     -0.011473     -0.000586
      9.33200     -8.24455     -5.05331         0.024044     -0.003029      0.010830
      6.69511     -4.25645      1.68444         0.039952     -0.017917     -0.002229
      9.33200     -8.24455      1.68444         0.030749     -0.009600     -0.001505
     11.96888    -12.23264      1.68444         0.373404     -0.330819      0.103225
     17.24264    -12.23264      1.68444         0.032981     -0.018943      0.001474
     14.60576     -8.24455     -5.05331         0.045814     -0.019505      0.000453
     11.96888     -4.25645      1.68444         0.038051     -0.016303     -0.001019
     14.60576     -8.24455      1.68444         0.042166     -0.017916     -0.000294
      6.48930     -7.70784     -1.68444        -0.025856      0.015921     -0.009198
      9.12618    -11.69593     -1.68444        -0.049439      0.024340     -0.006971
      6.48930     -7.70784      5.05331        -0.036595      0.014209     -0.002406
      3.85241     -3.71974     -1.68444        -0.043966      0.018770      0.005164
      9.12618     -3.71974     -1.68444        -0.035207      0.007274     -0.002412
     11.76306     -7.70784     -1.68444        -0.050278      0.025553     -0.004493
     14.39994    -11.69593     -1.68444        -0.033350      0.017112     -0.003619
     11.76306     -7.70784      5.05331        -0.040112      0.018474      0.001301
      7.91065    -10.02284     -0.46174        -0.001765      0.001844     -0.013999
     10.54753    -14.01093     -0.46174        -0.000484     -0.014901     -0.022040
      2.63688     -2.04664     -0.46174        -0.001039     -0.000371     -0.007524
      5.27376     -6.03474     -0.46174         0.002539     -0.005698     -0.014137
     10.54753     -6.03474     -0.46174        -0.002489     -0.004651     -0.019378
     13.18441    -10.02284     -0.46174         0.003495      0.004183     -0.019012
     15.82129    -14.01093     -0.46174         0.001116     -0.001524     -0.008964
      7.91065     -2.04664     -0.46174         0.001625     -0.003992     -0.008067
      7.91065     -5.92955     -3.83061         0.063124     -0.457238      0.642872
     10.54753     -9.91764     -3.83061        -0.003927      0.008704     -0.014547
      7.91065     -5.92955      2.90713         0.000023      0.004309     -0.014532
     10.54753     -9.91764      2.90713        -0.004918      0.017587     -0.012674
     15.82129     -9.91764      2.90713         0.000075      0.001741     -0.010668
     13.18441     -5.92955     -3.83061        -0.004095     -0.005552     -0.004430
     15.82129     -9.91764     -3.83061         0.002847      0.006081     -0.012949
     13.18441     -5.92955      2.90713        -0.000358      0.004998     -0.012894
     13.18441    -13.90574      0.46174         0.067263     -0.074093      0.174897
      5.27376     -1.94145      0.46174        -0.004109      0.009447      0.015692
      7.91065     -5.92955      0.46174         0.000220      0.000383      0.006060
     10.54753     -9.91764      0.46174        -0.004464      0.015742      0.012414
     15.82129     -9.91764      0.46174         0.000249      0.000051      0.010509
     18.45817    -13.90574      0.46174        -0.003917     -0.003920      0.009380
     10.54753     -1.94145      0.46174         0.003637      0.006810      0.014082
     13.18441     -5.92955      0.46174        -0.000187      0.002811      0.009445
      7.91065    -10.02284     -2.90713        -0.000847      0.011774      0.000803
      5.27376     -6.03474      3.83061         0.000167     -0.002523      0.006169
      7.91065    -10.02284      3.83061        -0.001606     -0.003795      0.013870
      5.27376     -6.03474     -2.90713         0.014727     -0.012882      0.010259
     10.54753     -6.03474     -2.90713        -0.013607      0.000639     -0.003027
     13.18441    -10.02284     -2.90713         0.001759      0.004556      0.001770
     10.54753     -6.03474      3.83061         0.000508     -0.001486      0.011308
     13.18441    -10.02284      3.83061         0.003717     -0.005903      0.021131
     13.19343    -13.12256      1.69596        -0.578492      1.043610     -1.035296
     10.54753     -9.12082     -5.05331         0.024112     -0.000359      0.001442
      7.91065     -5.13273      1.68444        -0.001151      0.017222      0.008357
     10.54753     -9.12082      1.68444         0.007843     -0.010839      0.001642
     15.82129     -9.12082      1.68444        -0.003843      0.018100      0.001511
     18.45817    -13.10892      1.68444         0.025064      0.036372     -0.005723
     15.82129     -9.12082     -5.05331        -0.019932      0.007518      0.001486
     13.18441     -5.13273      1.68444         0.001177      0.013052      0.003173
      7.91065    -10.81966     -1.68444         0.007981     -0.033274      0.014192
      5.27376     -6.83156      5.05331        -0.000803     -0.005212      0.014199
      2.63688     -2.84346     -1.68444         0.008087     -0.016561     -0.005600
      5.27376     -6.83156     -1.68444        -0.022739     -0.014390      0.008013
     10.54753     -6.83156     -1.68444         0.021171     -0.029050      0.025441
     13.18441    -10.81966     -1.68444        -0.013081     -0.025802      0.022611
     10.54753     -6.83156      5.05331        -0.000833     -0.019640     -0.002893
      7.91065     -2.84346     -1.68444        -0.013279      0.002461     -0.010782
      7.91065     -7.97619     -3.36887        -0.003327     -0.086258      0.029291
      5.27376     -3.98810      3.36887         0.003209     -0.004221      0.007450
      7.91065     -7.97619      3.36887         0.001439     -0.001312      0.000072
      5.27376     -3.98810     -3.36887         0.028331      0.006711     -0.053347
     10.54753     -3.98810     -3.36887         0.016626      0.020094     -0.004925
     13.18441     -7.97619     -3.36887         0.002096     -0.001879     -0.000113
     10.54753     -3.98810      3.36887        -0.002340     -0.002619      0.003721
     13.18441     -7.97619      3.36887        -0.001493     -0.002832     -0.001384
      2.63688      0.00000      0.00000        -0.003155      0.002526     -0.019054
      5.27376     -3.98810      0.00000        -0.001303      0.000184     -0.001191
      7.91065     -7.97619      0.00000         0.001574     -0.005387      0.012209
     10.54753    -11.96429      0.00000         0.049648     -0.012786      0.046769
     15.82129    -11.96429      0.00000        -0.005318     -0.000008     -0.001626
      7.91065      0.00000      0.00000         0.002195      0.004388     -0.004410
     10.54753     -3.98810      0.00000         0.001871      0.002013      0.002344
     13.18441     -7.97619      0.00000        -0.001487     -0.008886      0.005878
 -----------------------------------------------------------------------------------
    total drift:                               -0.000497      0.000294      0.000263
```

## Frequencies at the wave vectors that the supercell holds, in THz

(0.500, 0.500, 0.000): 1.66 1.72 3.26 3.75 3.99 4.22 4.27 4.40 4.68 5.40 5.67 6.10 6.47 7.08 7.22 7.27 8.20 8.46 13.52 13.66 13.83 14.77 17.45 17.83 17.91 18.02 19.66 19.93 29.46 29.59 29.88 30.30 34.53 35.25 35.72 36.23

(0.500, 0.000, 0.000): 2.03 2.28 3.18 3.47 3.61 4.75 4.88 4.98 5.19 5.69 5.74 6.00 6.85 7.08 7.28 7.94 8.55 8.82 13.22 13.38 14.10 14.73 17.59 17.77 17.88 18.05 19.27 19.99 28.98 29.03 30.80 31.72 33.23 35.44 35.64 35.83

(0.250, −0.250, 0.500): 2.19 2.19 2.76 2.76 3.74 3.74 4.02 4.02 5.29 5.29 5.73 5.73 7.14 7.14 7.59 7.59 8.67 8.67 13.52 13.52 14.15 14.15 17.71 17.71 17.81 17.81 19.91 19.91 29.47 29.47 29.94 29.94 33.95 33.95 36.61 36.61

(−0.250, −0.250, 0.500): 2.84 2.84 3.08 3.08 4.46 4.46 4.88 4.88 5.32 5.32 6.30 6.30 7.13 7.13 7.16 7.16 8.37 8.37 13.32 13.32 14.47 14.47 17.69 17.69 17.87 17.87 19.70 19.70 29.01 29.01 31.43 31.43 33.68 33.68 36.18 36.18

Further known sources of error: the electrons' incomplete convergence; the phonons' missing dipole–dipole term.
